# Searches of neighbouring compositions: Sr2HSN

DFT here is VASP in r²SCAN+rVV10. “The potential” is a learned interatomic potential.

Sr3H2SN2, as DFT relaxed it:
Pnnm; a 5.971, b 11.751, c 3.946, α 90.0, β 90.0, γ 90.0
Sr 4g 0.093 0.686 0.000
Sr 2a 0.000 0.000 0.000
H 4g 0.841 0.127 0.500
S 2d 0.000 0.500 0.500
N 4g 0.502 0.665 0.000
Sr has 5 or 6 S/N at 2.46–3.00 Å; H has 1 N at 1.04 Å.

The relaxation of Sr3H2SN2 on the coarser k-mesh, printed by the script:
step   energy/eV  volume/Å³  force/(eV/Å)  pressure/GPa  cycles
   1  -202.76806    275.165         0.054         0.334       8
   2  -202.76085    280.703        0.0539        -0.729      13
   3   -202.7711    276.891        0.0069        -0.038      15

VASP's OSZICAR for Sr3H2SN2, on the final 6×4×2 k-mesh:
       N       E                     dE             d eps       ncg     rms          rms(c)
DAV:   1    -0.202802451222E+03   -0.20280E+03   -0.33375E+00  4280   0.119E+01    0.296E+01
DAV:   2    -0.202785832046E+03    0.16619E-01   -0.11247E-01  4824   0.192E+00    0.178E+01
DAV:   3    -0.202785693258E+03    0.13879E-03   -0.76640E-02  4352   0.121E+00    0.377E+00
DAV:   4    -0.202783205355E+03    0.24879E-02   -0.96196E-03  4696   0.559E-01    0.901E-01
DAV:   5    -0.202783223462E+03   -0.18106E-04   -0.17516E-03  4632   0.173E-01    0.313E-01
DAV:   6    -0.202783217065E+03    0.63966E-05   -0.11880E-04  4648   0.523E-02    0.732E-02
DAV:   7    -0.202783220740E+03   -0.36752E-05   -0.30612E-05  3904   0.198E-02
   1 F= -.20278322E+03 E0= -.20278322E+03  d E =-.497827E-11

Sr5H2S3N2, as DFT relaxed it:
Pmn21; a 4.059, b 20.254, c 6.018, α 90.0, β 90.0, γ 90.0
Sr 2a 0.500 0.338 0.971
Sr 2a 0.000 0.841 0.370
Sr 2a 0.500 0.552 0.870
Sr 2a 0.000 0.269 0.471
Sr 2a 0.500 0.945 0.868
H 2a 0.500 0.377 0.531
H 2a 0.000 0.230 0.031
S 2a 0.000 0.443 0.867
S 2a 0.000 0.836 0.868
S 2a 0.500 0.948 0.368
N 2a 0.000 0.644 0.874
N 2a 0.500 0.748 0.374
Sr has 5 or 6 S/N at 2.45–3.03 Å; H has 1 N at 1.04 Å.

The relaxation of Sr5H2S3N2 on the coarser k-mesh, printed by the script:
step   energy/eV  volume/Å³  force/(eV/Å)  pressure/GPa  cycles
   1  -331.80307    489.085        0.0719         0.684       9
   2  -331.80931    498.932        0.0664        -0.419      12
   3  -331.82347    494.743        0.0204        -0.023      11

VASP's OSZICAR for Sr5H2S3N2, on the final 6×4×1 k-mesh:
       N       E                     dE             d eps       ncg     rms          rms(c)
DAV:   1    -0.332226128627E+03   -0.33223E+03   -0.71376E+00  3855   0.118E+01    0.348E+01
DAV:   2    -0.332045247349E+03    0.18088E+00   -0.85052E-01  4095   0.325E+00    0.207E+01
DAV:   3    -0.332050248489E+03   -0.50011E-02   -0.12943E-01  3900   0.132E+00    0.301E+00
DAV:   4    -0.332047863232E+03    0.23853E-02   -0.15177E-02  4200   0.529E-01    0.988E-01
DAV:   5    -0.332047854968E+03    0.82639E-05   -0.20026E-03  3720   0.173E-01    0.879E-02
DAV:   6    -0.332047867127E+03   -0.12159E-04   -0.20145E-04  4215   0.603E-02    0.497E-02
DAV:   7    -0.332047872383E+03   -0.52559E-05   -0.29249E-05  3390   0.163E-02
   1 F= -.33204787E+03 E0= -.33204787E+03  d E =-.281127E-31

Sr3HS2N, as DFT relaxed it:
Pmn21; a 4.086, b 12.300, c 5.991, α 90.0, β 90.0, γ 90.0
Sr 2a 0.500 0.763 0.535
Sr 2a 0.000 0.941 0.939
Sr 2a 0.000 0.590 0.037
H 2a 0.500 0.121 0.877
S 2a 0.000 0.232 0.538
S 2a 0.000 0.586 0.537
N 2a 0.500 0.083 0.032
Sr has 5 or 6 S/N at 2.46–3.01 Å; H has 1 N at 1.04 Å.

The relaxation of Sr3HS2N on the coarser k-mesh, printed by the script:
step   energy/eV  volume/Å³  force/(eV/Å)  pressure/GPa  cycles
   1  -198.33832    298.418        0.0542         0.532       8
   2  -198.33632    304.426        0.0497        -0.556      12
   3  -198.34345    301.103         0.002        -0.004      15

VASP's OSZICAR for Sr3HS2N, on the final 6×4×2 k-mesh:
       N       E                     dE             d eps       ncg     rms          rms(c)
DAV:   1    -0.198361729068E+03   -0.19836E+03   -0.30918E+00  3768   0.102E+01    0.274E+01
DAV:   2    -0.198358284334E+03    0.34447E-02   -0.83252E-02  4704   0.170E+00    0.164E+01
DAV:   3    -0.198358325978E+03   -0.41645E-04   -0.66064E-02  4072   0.117E+00    0.348E+00
DAV:   4    -0.198356291484E+03    0.20345E-02   -0.98795E-03  4176   0.553E-01    0.113E+00
DAV:   5    -0.198356330756E+03   -0.39272E-04   -0.13924E-03  4488   0.166E-01    0.111E-01
DAV:   6    -0.198356337022E+03   -0.62656E-05   -0.10172E-04  4024   0.483E-02    0.132E-01
DAV:   7    -0.198356340231E+03   -0.32095E-05   -0.17853E-05  3776   0.187E-02
   1 F= -.19835634E+03 E0= -.19835634E+03  d E =-.126067E-11

Sr5H3S2N3, as DFT relaxed it:
Cm; a 20.607, b 3.973, c 6.049, α 90.0, β 107.1, γ 90.0
Sr 2a 0.828 0.500 0.527
Sr 2a 0.633 0.500 0.331
Sr 2a 0.947 0.000 0.256
Sr 2a 0.514 0.000 0.824
Sr 2a 0.731 0.000 0.861
H 2a 0.905 0.000 0.770
H 2a 0.556 0.000 0.421
H 2a 0.731 0.000 0.296
S 2a 0.838 0.500 0.040
S 2a 0.624 0.500 0.825
N 2a 0.534 0.000 0.243
N 2a 0.927 0.000 0.637
N 2a 0.731 0.000 0.467
Sr has 5 or 6 S/N at 2.38–3.05 Å; H has 1 N at 1.03–1.04 Å.

The relaxation of Sr5H3S2N3 on the coarser k-mesh, printed by the script:
step   energy/eV  volume/Å³  force/(eV/Å)  pressure/GPa  cycles
   1  -168.15363    235.289        0.0532         0.355       9
   2  -168.14751    240.026        0.0542        -0.704      12
   3   -168.1564    236.733        0.0121         -0.02      17

VASP's OSZICAR for Sr5H3S2N3, on the final 6×4×3 k-mesh:
       N       E                     dE             d eps       ncg     rms          rms(c)
DAV:   1    -0.168168733652E+03   -0.16817E+03   -0.26095E+00  4204   0.113E+01    0.270E+01
DAV:   2    -0.168163589765E+03    0.51439E-02   -0.83494E-02  5352   0.189E+00    0.164E+01
DAV:   3    -0.168163700037E+03   -0.11027E-03   -0.78049E-02  4586   0.134E+00    0.414E+00
DAV:   4    -0.168160251182E+03    0.34489E-02   -0.20662E-02  5174   0.834E-01    0.263E+00
DAV:   5    -0.168160431367E+03   -0.18019E-03   -0.15664E-03  4842   0.250E-01    0.860E-01
DAV:   6    -0.168160392118E+03    0.39250E-04   -0.35946E-04  5444   0.111E-01    0.203E-01
DAV:   7    -0.168160387176E+03    0.49417E-05   -0.29535E-05  5448   0.350E-02    0.616E-02
DAV:   8    -0.168160388239E+03   -0.10627E-05   -0.66585E-06  3544   0.139E-02
   1 F= -.16816039E+03 E0= -.16816039E+03  d E =-.102085E-34

The lowest states of the two searches for Sr5H3S2N3, in the potential:
group  atoms  Å³/atom  meV/atom
Imm2      13    18.10       0.0
Cm        13    18.10       0.0
Cm        13    18.09       0.5
Cm        13    18.09       0.5
Cm        13    18.27       2.7
Cm        13    18.27       2.7
Cc        26    17.87       3.8
Cc        26    17.87       3.8
Pm        26    17.91       5.2
P-1       26    17.94       6.2
Cm        13    17.74       6.2
Cm        13    17.73       6.2

The lowest of them:
Cm; a 20.575, b 3.966, c 6.030, α 90.0, β 107.0, γ 90.0
Sr 2a 0.171 0.500 0.471
Sr 2a 0.367 0.500 0.668
Sr 2a 0.054 0.000 0.746
Sr 2a 0.485 0.000 0.177
Sr 2a 0.269 0.000 0.138
H 2a 0.095 0.000 0.230
H 2a 0.444 0.000 0.579
H 2a 0.269 0.000 0.704
S 2a 0.163 0.500 0.960
S 2a 0.376 0.500 0.174
N 2a 0.466 0.000 0.757
N 2a 0.072 0.000 0.363
N 2a 0.269 0.000 0.533
Sr has 5 or 6 S/N at 2.38–3.04 Å; H has 1 N at 1.03 Å.

The lowest states of the two searches for Sr5H2S3N2, in the potential:
group  atoms  Å³/atom  meV/atom
Pmn21     24    20.38       0.0
Imm2      12    20.39       0.6
Pm        24    20.46       0.8
Pm        24    20.46       0.8
Pm        24    20.47       1.3
C2/m      12    20.55       2.0
C2        24    20.51       8.6
P-1       24    20.62       9.5
P1        24    20.61      10.0
P1        24    20.62      10.0
P1        24    20.61      10.2
P1        24    20.63      10.5

The lowest of them:
Pmn21; a 4.045, b 20.259, c 5.968, α 90.0, β 90.0, γ 90.0
Sr 2a 0.500 0.339 0.033
Sr 2a 0.000 0.841 0.629
Sr 2a 0.500 0.552 0.130
Sr 2a 0.000 0.268 0.533
Sr 2a 0.500 0.946 0.130
H 2a 0.500 0.377 0.469
H 2a 0.000 0.230 0.969
S 2a 0.000 0.444 0.132
S 2a 0.000 0.837 0.131
S 2a 0.500 0.948 0.630
N 2a 0.000 0.645 0.125
N 2a 0.500 0.747 0.625
Sr has 5 or 6 S/N at 2.46–3.00 Å; H has 1 N at 1.03 Å.

The lowest states of the two searches for Sr7H2S2N4, in the potential:
group  atoms  Å³/atom  meV/atom
Cm        15    21.04       0.0
P1        30    21.13       3.2
Cm        15    20.92       4.0
P1        15    20.99       5.3
P-1       30    20.53       5.7
P1        15    21.66       8.4
P-1       30    20.50       8.6
Cm        15    21.32       8.9
P1        30    21.13      10.1
P-1       60    19.94      11.6
P1        15    21.64      11.7
P1        30    21.10      11.9

The lowest of them:
P1; a 3.956, b 6.907, c 12.084, α 86.2, β 90.0, γ 73.4
Sr 0.807 0.852 0.406
Sr 0.274 0.919 0.163
Sr 0.708 0.050 0.832
Sr 0.163 0.140 0.563
Sr 0.559 0.351 0.284
Sr 0.965 0.537 0.977
Sr 0.393 0.680 0.706
H 0.276 0.915 0.951
H 0.971 0.527 0.188
S 0.052 0.362 0.761
S 0.623 0.219 0.059
N 0.905 0.656 0.231
N 0.187 0.094 0.351
N 0.777 0.912 0.620
N 0.340 0.787 0.906
Sr has 4 to 6 S/N at 2.55–3.03 Å; H has 1 N at 1.03 Å.

The lowest states of the two searches for Sr5H4S4N2, in the potential:
group  atoms  Å³/atom  meV/atom
C2/m      15    19.87       0.0
P2/m      15    19.88       3.0
C2/m      15    19.87       3.0
P-1       15    20.02       7.3
P21/m     60    19.96       7.6
P2/m      30    19.98       7.6
P2/m      15    19.78       9.9
P-1       30    20.52      11.2
P-1       30    20.53      11.6
P1        30    19.96      13.4
P-1       30    20.10      16.7
P1        15    20.40      21.3

The lowest of them:
P-1; a 4.143, b 7.237, c 10.782, α 97.6, β 101.0, γ 106.6
Sr 2i 0.842 0.505 0.680
Sr 2i 0.327 0.994 0.159
Sr 1b 0.000 0.000 0.500
H 2i 0.741 0.293 0.062
H 2i 0.115 0.292 0.061
S 2i 0.417 0.748 0.586
S 2i 0.262 0.259 0.767
N 2i 0.902 0.213 0.089
Sr has 6 S/N at 2.73–3.03 Å; H has 1 N at 1.03 Å.

The lowest states of the two searches for Sr3H2SN2, in the potential:
group    atoms  Å³/atom  meV/atom
Pnnm        16    17.20       0.0
Imm2         8    17.20       0.4
Imm2         8    17.20       0.4
P212121     32    17.00       1.0
Pm          32    17.25       1.0
P21/m       16    17.18       2.0
Pm          16    17.29       2.1
Pm          16    17.30       2.1
P21/m       32    17.00       3.3
C2/m         8    17.40       3.6
Pmmn        16    17.40       4.1
Pm          16    17.22       4.3

The lowest of them:
Pnnm; a 5.953, b 11.732, c 3.940, α 90.0, β 90.0, γ 90.0
Sr 4g 0.091 0.686 0.000
Sr 2a 0.000 0.000 0.000
H 4g 0.842 0.126 0.500
S 2d 0.000 0.500 0.500
N 4g 0.502 0.665 0.000
Sr has 5 or 6 S/N at 2.46–2.99 Å; H has 1 N at 1.03 Å.

The lowest states of the two searches for Sr3HS2N, in the potential:
group  atoms  Å³/atom  meV/atom
Pmn21     14    21.32       0.0
Pmn21     14    21.31       0.0
P21/m     14    21.46       1.0
P21/m     14    21.46       1.0
P21/m     14    21.10       3.9
C2/m      14    21.11       4.8
P1        28    21.10       6.2
P-1       14    21.66       7.4
P21/c     28    21.66       7.4
Cc        14    21.53       7.8
P1        21    21.65       7.9
Cm        28    21.65       8.1

The lowest of them:
Pmn21; a 4.076, b 12.263, c 5.971, α 90.0, β 90.0, γ 90.0
Sr 2a 0.500 0.763 0.464
Sr 2a 0.000 0.941 0.060
Sr 2a 0.000 0.589 0.963
H 2a 0.500 0.122 0.123
S 2a 0.000 0.232 0.462
S 2a 0.000 0.586 0.463
N 2a 0.500 0.084 0.969
Sr has 5 or 6 S/N at 2.46–3.00 Å; H has 1 N at 1.03 Å.
